# A search for the first reaction for S1: Y2Ta2Po

Its self-consistent runs, the preliminary ones and those for corrections included. Energies and band edges depend on the cutoff and k-points, and different programs and functionals share no zero. More runs aren't shown, and the results use them
| Program | Functional | Cutoff (eV) | Cell | Å³/atom | k-points | Energy (eV) | Pressure (GPa) | Largest force (eV/Å) |
| --- | --- | --- | --- | --- | --- | --- | --- | --- |
| VASP | r2scan+rvv10 (spin) | 500 | Ta30 | 18.439 | 5 | −1521.45746 |  | 0.0846 |
| VASP | r2scan+rvv10 | 600 | Ta30 | 18.267 | 7 | −1521.84155 | −0.011 | 0.0128 |
| VASP | r2scan+rvv10 (spin) | 500 | Ta30 | 18.267 | 12 | −1521.55462 |  | 0.0530 |
| VASP | r2scan+rvv10 | 500 | Ta30 | 18.267 | 12 | −1521.55464 |  | 0.0527 |
| VASP | r2scan+rvv10 | 600 | Ta30 | 18.267 | 18 | −1521.74567 | −0.029 | 0.0365 |
| VASP | r2scan+rvv10 (spin) | 500 | Ca10F5 | 28.522 | 6 | −161.09037 |  | 0.1512 |
| VASP | r2scan+rvv10 (spin) | 600 | Ca10F5 | 28.141 | 13 | −161.16103 | 0.008 | 0.0231 |
| VASP | r2scan+rvv10 | 500 | Ca10F5 | 28.141 | 21 | −160.84776 |  | 0.0909 |
| VASP | r2scan+rvv10 (spin) | 500 | Ca10F5 | 28.141 | 21 | −161.13145 |  | 0.0362 |
| VASP | r2scan+rvv10 (spin) | 600 | Ca10F5 | 28.141 | 36 | −161.15330 | −0.011 | 0.0393 |
| VASP | r2scan+rvv10 (spin) | 500 | Ca2F6 | 11.819 | 18 | −65.28829 |  | 0.0969 |
| VASP | r2scan+rvv10 (spin) | 600 | Ca2F6 | 11.754 | 32 | −65.27925 | −0.020 | 0.0066 |
| VASP | r2scan+rvv10 | 500 | Ca2F6 | 11.754 | 48 | −65.31796 |  | 0.0133 |
| VASP | r2scan+rvv10 (spin) | 500 | Ca2F6 | 11.754 | 48 | −65.28390 |  | 0.0110 |
| VASP | r2scan+rvv10 (spin) | 500 | Ca2F6 | 11.754 | 48 | −65.28541 |  | 0.0081 |
| VASP | r2scan+rvv10 (spin) | 500 | Ca2F6 | 11.754 | 48 | −65.31796 |  | 0.0141 |
| VASP | r2scan+rvv10 (spin) | 500 | Ca4F12 | 11.754 | 42 | −130.63603 |  | 0.0121 |
| VASP | r2scan+rvv10 (spin) | 500 | Ca2F6 | 11.754 | 53 | −65.28646 |  | 0.0108 |
| VASP | r2scan+rvv10 (spin) | 500 | Ca4F12 | 11.754 | 28 | −130.64431 |  | 0.0169 |
| VASP | r2scan+rvv10 | 600 | Ca2F6 | 11.754 | 138 | −65.28955 | −0.586 | 0.0094 |
| VASP | r2scan+rvv10 (spin) | 500 | Ca1F2 | 13.533 | 10 | −30.16720 |  | 0.0000 |
| VASP | r2scan+rvv10 | 600 | Ca1F2 | 13.219 | 8 | −30.17696 | 0.033 | 0.0000 |
| VASP | r2scan+rvv10 | 600 | Ca1F2 | 13.219 | 29 | −30.17706 | 0.017 | 0.0000 |
| VASP | r2scan+rvv10 (spin) | 500 | Ca4F8 | 12.305 | 12 | −120.42224 |  | 0.0464 |
| VASP | r2scan+rvv10 | 600 | Ca4F8 | 12.062 | 10 | −120.42164 | −0.067 | 0.0078 |
| VASP | r2scan+rvv10 | 600 | Ca4F8 | 12.062 | 36 | −120.42181 | −0.007 | 0.0057 |
| VASP | r2scan+rvv10 (spin) | 500 | Ca2F4 | 15.940 | 12 | −59.77253 |  | 0.0643 |
| VASP | r2scan+rvv10 | 600 | Ca2F4 | 15.615 | 9 | −59.76114 | 0.026 | 0.0021 |
| VASP | r2scan+rvv10 | 600 | Ca2F4 | 15.615 | 33 | −59.76117 | 0.016 | 0.0021 |
| VASP | r2scan+rvv10 (spin) | 500 | Y4F12 | 12.029 | 10 | −186.58084 |  | 0.0474 |
| VASP | r2scan+rvv10 | 600 | Y4F12 | 11.842 | 9 | −186.55187 | 0.027 | 0.0176 |
| VASP | r2scan+rvv10 | 600 | Y4F12 | 11.842 | 30 | −186.55168 | 0.068 | 0.0165 |
